# A search for the voltage window for S90: Li4Fe2SnBr14

Its self-consistent runs, the preliminary ones and those for corrections included. Energies and band edges depend on the cutoff and k-points, and different programs and functionals share no zero
| Program | Functional | Cutoff (eV) | Cell | Å³/atom | k-points | Energy (eV) | Pressure (GPa) | Largest force (eV/Å) |
| --- | --- | --- | --- | --- | --- | --- | --- | --- |
| VASP | r2scan+rvv10 (spin) | 500 | Br4Fe1Li1 | 30.795 | 6 | −77.64751 |  | 0.0236 |
| VASP | r2scan+rvv10 (spin) | 600 | Br4Fe1Li1 | 29.513 | 5 | −77.72739 | 0.009 | 0.0032 |
| VASP | r2scan+rvv10 | 500 | Br4Fe1Li1 | 29.513 | 6 | −74.66889 |  | 0.7915 |
| VASP | r2scan+rvv10 (spin) | 500 | Br4Fe1Li1 | 29.513 | 6 | −77.66302 |  | 0.0158 |
| VASP | r2scan+rvv10 (spin) | 500 | Br8Fe2Li2 | 29.513 | 8 | −155.33601 |  | 0.0168 |
| VASP | r2scan+rvv10 (spin) | 500 | Br4Fe1Li1 | 29.513 | 8 | −77.66286 |  | 0.0157 |
| VASP | r2scan+rvv10 (spin) | 500 | Br8Fe2Li2 | 29.513 | 6 | −155.33927 |  | 0.0172 |
| VASP | r2scan+rvv10 (spin) | 600 | Br8Fe2Li2 | 29.513 | 16 | −155.48644 | −0.005 | 0.0072 |
| VASP | r2scan+rvv10 (spin) | 500 | Li2Sn1Br6 | 28.891 | 7 | −121.68470 |  | 0.0455 |
| VASP | r2scan+rvv10 | 600 | Li2Sn1Br6 | 26.961 | 7 | −121.74682 | −0.020 | 0.0007 |
| VASP | r2scan+rvv10 | 600 | Li2Sn1Br6 | 26.961 | 18 | −121.74903 | 0.016 | 0.0024 |
| VASP | r2scan+rvv10 (spin) | 500 | Fe2Br6 | 29.284 | 5 | −114.13127 |  | 0.0897 |
| VASP | r2scan+rvv10 (spin) | 600 | Fe2Br6 | 27.359 | 4 | −114.30813 | −0.013 | 0.0043 |
| VASP | r2scan+rvv10 | 500 | Fe2Br6 | 27.359 | 5 | −110.55017 |  | 1.2249 |
| VASP | r2scan+rvv10 (spin) | 500 | Fe2Br6 | 27.359 | 5 | −114.18077 |  | 0.0107 |
| VASP | r2scan+rvv10 (spin) | 500 | Fe2Br6 | 27.359 | 5 | −114.19057 |  | 0.0579 |
| VASP | r2scan+rvv10 (spin) | 500 | Fe4Br12 | 27.359 | 4 | −228.40691 |  | 0.0181 |
| VASP | r2scan+rvv10 (spin) | 500 | Fe2Br6 | 27.359 | 8 | −114.18059 |  | 0.0129 |
| VASP | r2scan+rvv10 (spin) | 500 | Fe4Br12 | 27.359 | 4 | −228.37696 |  | 0.0569 |
| VASP | r2scan+rvv10 (spin) | 600 | Fe2Br6 | 27.359 | 19 | −114.31892 | −0.237 | 0.0644 |
| VASP | r2scan+rvv10 (spin) | 600 | Fe4Br12 | 27.359 | 10 | −228.66598 | −0.038 | 0.0147 |
| VASP | r2scan+rvv10 (spin) | 500 | Li1Br1 | 20.878 | 10 | −20.60768 |  | 0.0000 |
| VASP | r2scan+rvv10 | 600 | Li1Br1 | 20.242 | 8 | −20.60864 | 0.021 | 0.0000 |
| VASP | r2scan+rvv10 | 600 | Li1Br1 | 20.242 | 29 | −20.61835 | −0.082 | 0.0000 |
| VASP | r2scan+rvv10 (spin) | 500 | Fe1Br2 | 27.953 | 21 | −43.25956 |  | 0.1040 |
| VASP | r2scan+rvv10 (spin) | 600 | Fe1Br2 | 25.182 | 34 | −43.48290 | −0.062 | 0.0099 |
| VASP | r2scan+rvv10 (spin) | 600 | Fe1Br2 | 25.036 | 21 | −43.47118 | 0.041 | 0.0028 |
| VASP | r2scan+rvv10 (spin) | 600 | Fe1Br2 | 25.036 | 78 | −43.36675 | −0.725 | 0.1021 |
| VASP | r2scan+rvv10 | 500 | Fe1Br2 | 25.036 | 53 | −41.80373 |  | 1.3365 |
| VASP | r2scan+rvv10 (spin) | 500 | Fe1Br2 | 25.036 | 53 | −43.30237 |  | 0.0920 |
| VASP | r2scan+rvv10 (spin) | 500 | Fe2Br4 | 25.036 | 34 | −86.82510 |  | 0.1146 |
| VASP | r2scan+rvv10 (spin) | 500 | Fe1Br2 | 25.036 | 60 | −43.30118 |  | 0.0936 |
| VASP | r2scan+rvv10 (spin) | 500 | Fe2Br4 | 25.036 | 50 | −86.84588 |  | 0.0754 |
| VASP | r2scan+rvv10 (spin) | 500 | Fe2Br4 | 25.036 | 32 | −86.60113 |  | 0.0867 |
| VASP | r2scan+rvv10 (spin) | 500 | Fe1Br2 | 25.036 | 60 | −43.29753 |  | 0.0922 |
| VASP | r2scan+rvv10 (spin) | 500 | Fe2Br4 | 25.036 | 30 | −86.82575 |  | 0.1120 |
| VASP | r2scan+rvv10 (spin) | 500 | Fe2Br4 | 25.036 | 46 | −86.84492 |  | 0.0747 |
| VASP | r2scan+rvv10 (spin) | 500 | Fe4Br8 | 25.036 | 20 | −172.97254 |  | 0.2899 |
| VASP | r2scan+rvv10 (spin) | 500 | Fe1Br2 | 25.036 | 57 | −43.30533 |  | 0.0968 |
| VASP | r2scan+rvv10 (spin) | 600 | Fe2Br4 | 25.066 | 23 | −86.96821 | −0.018 | 0.0080 |
| VASP | r2scan+rvv10 (spin) | 600 | Fe2Br4 | 25.036 | 20 | −86.94438 | −0.015 | 0.0114 |
| VASP | r2scan+rvv10 (spin) | 600 | Fe2Br4 | 25.066 | 68 | −86.96903 | 0.088 | 0.0078 |
| VASP | r2scan+rvv10 (spin) | 600 | Fe2Br4 | 25.036 | 68 | −86.94568 | −0.039 | 0.0559 |
| VASP | r2scan+rvv10 (spin) | 600 | Fe2Br4 | 24.976 | 68 | −86.96995 | −0.008 | 0.0054 |
| VASP | r2scan+rvv10 (spin) | 500 | Fe1Br2 | 27.953 | 53 | −43.25395 |  | 0.1001 |
| VASP | r2scan+rvv10 (spin) | 500 | Fe2Br4 | 27.953 | 34 | −86.35913 |  | 0.1092 |
| VASP | r2scan+rvv10 (spin) | 500 | Fe1Br2 | 27.953 | 60 | −43.25279 |  | 0.1001 |
| VASP | r2scan+rvv10 (spin) | 500 | Br8Fe3 | 34.688 | 8 | −157.32634 |  | 0.1524 |
| VASP | r2scan+rvv10 (spin) | 600 | Br8Fe3 | 29.383 | 8 | −157.75150 | −0.003 | 0.0128 |
| VASP | r2scan+rvv10 (spin) | 600 | Br8Fe3 | 29.369 | 8 | −157.75147 | −0.010 | 0.0042 |
| VASP | r2scan+rvv10 (spin) | 600 | Br8Fe3 | 29.369 | 24 | −157.75192 | 0.047 | 0.0030 |
| VASP | r2scan+rvv10 | 500 | Br8Fe3 | 29.369 | 12 | −150.27699 |  | 1.3229 |
| VASP | r2scan+rvv10 (spin) | 500 | Br8Fe3 | 29.369 | 12 | −157.55453 |  | 0.0085 |
| VASP | r2scan+rvv10 (spin) | 500 | Br8Fe3 | 29.369 | 12 | −157.45120 |  | 0.1690 |
| VASP | r2scan+rvv10 (spin) | 500 | Br16Fe6 | 29.369 | 8 | −315.32915 |  | 0.1525 |
| VASP | r2scan+rvv10 (spin) | 500 | Br8Fe3 | 29.369 | 13 | −157.55496 |  | 0.0085 |
| VASP | r2scan+rvv10 (spin) | 500 | Br8Fe3 | 29.369 | 12 | −157.53046 |  | 0.4493 |
| VASP | r2scan+rvv10 (spin) | 500 | Br16Fe6 | 29.369 | 6 | −315.36700 |  | 0.1507 |
| VASP | r2scan+rvv10 (spin) | 500 | Br16Fe6 | 29.369 | 6 | −314.87163 |  | 0.1419 |
| VASP | r2scan+rvv10 (spin) | 600 | Br16Fe6 | 29.046 | 4 | −315.77361 | 0.009 | 0.0141 |
| VASP | r2scan+rvv10 (spin) | 600 | Br16Fe6 | 29.088 | 6 | −315.78261 | −0.023 | 0.0043 |
| VASP | r2scan+rvv10 (spin) | 600 | Br16Fe6 | 29.088 | 13 | −315.78267 | 0.044 | 0.0027 |
| VASP | r2scan+rvv10 (spin) | 500 | Br8Fe3 | 34.688 | 13 | −157.32563 |  | 0.1520 |
| VASP | r2scan+rvv10 (spin) | 500 | Br8Fe3 | 34.688 | 13 | −157.25616 |  | 0.1161 |
| VASP | r2scan+rvv10 (spin) | 500 | Br16Fe6 | 34.688 | 8 | −314.86431 |  | 0.1633 |
| VASP | r2scan+rvv10 (spin) | 500 | Fe2Br8Sn1 | 40.374 | 6 | −166.68440 |  | 0.1062 |
| VASP | r2scan+rvv10 (spin) | 600 | Fe2Br8Sn1 | 32.967 | 4 | −167.10736 | −0.027 | 0.0212 |
| VASP | r2scan+rvv10 (spin) | 600 | Fe2Br8Sn1 | 32.916 | 8 | −167.10655 | 0.040 | 0.0049 |
| VASP | r2scan+rvv10 (spin) | 600 | Fe2Br8Sn1 | 32.916 | 24 | −167.10743 | 0.038 | 0.0028 |
| VASP | r2scan+rvv10 | 500 | Fe2Br8Sn1 | 32.916 | 12 | −161.29281 |  | 0.9332 |
| VASP | r2scan+rvv10 (spin) | 500 | Fe2Br8Sn1 | 32.916 | 12 | −166.96663 |  | 0.0128 |
| VASP | r2scan+rvv10 (spin) | 500 | Fe2Br8Sn1 | 32.916 | 12 | −167.02762 |  | 0.0697 |
| VASP | r2scan+rvv10 (spin) | 500 | Fe4Br16Sn2 | 32.916 | 6 | −334.02885 |  | 0.0430 |
| VASP | r2scan+rvv10 (spin) | 500 | Fe4Br16Sn2 | 32.916 | 8 | −334.00404 |  | 0.0390 |
| VASP | r2scan+rvv10 (spin) | 500 | Fe2Br8Sn1 | 32.916 | 13 | −166.96681 |  | 0.0125 |
| VASP | r2scan+rvv10 (spin) | 500 | Fe4Br16Sn2 | 32.916 | 6 | −334.02652 |  | 0.0598 |
| VASP | r2scan+rvv10 (spin) | 600 | Fe2Br8Sn1 | 32.916 | 23 | −167.16811 | −0.138 | 0.0698 |
| VASP | r2scan+rvv10 (spin) | 500 | Fe2Br8Sn1 | 40.374 | 12 | −166.68545 |  | 0.1050 |
| VASP | r2scan+rvv10 (spin) | 500 | Fe2Br8Sn1 | 40.374 | 12 | −166.72722 |  | 0.1068 |
| VASP | r2scan+rvv10 (spin) | 500 | Fe4Br16Sn2 | 40.374 | 6 | −333.43301 |  | 0.1057 |
| VASP | r2scan+rvv10 (spin) | 500 | Sn1Br4 | 63.919 | 4 | −79.84676 |  | 0.3203 |
| VASP | r2scan+rvv10 | 600 | Sn1Br4 | 35.809 | 4 | −80.23339 | −0.005 | 0.0069 |
| VASP | r2scan+rvv10 | 600 | Sn1Br4 | 35.678 | 4 | −80.23339 | −0.002 | 0.0000 |
| VASP | r2scan+rvv10 | 600 | Sn1Br4 | 35.678 | 10 | −80.23524 | 0.006 | 0.0030 |
| VASP | r2scan+rvv10 (spin) | 500 | Fe6Br18 | 28.708 | 3 | −342.37186 |  | 0.1854 |
| VASP | r2scan+rvv10 (spin) | 600 | Fe6Br18 | 27.447 | 3 | −342.89350 | 0.038 | 0.0124 |
| VASP | r2scan+rvv10 (spin) | 600 | Fe6Br18 | 27.447 | 14 | −342.90688 | 0.046 | 0.0102 |
| VASP | r2scan+rvv10 | 500 | Fe6Br18 | 27.447 | 4 | −331.65147 |  | 1.2230 |
| VASP | r2scan+rvv10 (spin) | 500 | Fe6Br18 | 27.447 | 4 | −342.51620 |  | 0.0137 |
| VASP | r2scan+rvv10 (spin) | 500 | Fe6Br18 | 27.447 | 4 | −342.53520 |  | 0.0629 |
| VASP | r2scan+rvv10 (spin) | 500 | Fe6Br18 | 27.447 | 4 | −342.56293 |  | 0.0217 |
| VASP | r2scan+rvv10 (spin) | 500 | Fe6Br18 | 27.447 | 4 | −342.54144 |  | 0.0649 |
| VASP | r2scan+rvv10 (spin) | 500 | Fe6Br18 | 27.447 | 4 | −342.53971 |  | 0.0655 |
| VASP | r2scan+rvv10 (spin) | 600 | Fe6Br18 | 27.447 | 9 | −342.95371 | −0.009 | 0.0189 |
| VASP | r2scan+rvv10 (spin) | 500 | Li1Fe2Br8 | 37.347 | 6 | −146.96438 |  | 0.1648 |
| VASP | r2scan+rvv10 (spin) | 600 | Li1Fe2Br8 | 31.236 | 6 | −147.37241 | −0.007 | 0.0058 |
| VASP | r2scan+rvv10 (spin) | 600 | Li1Fe2Br8 | 31.165 | 9 | −147.37167 | 0.013 | 0.0057 |
| VASP | r2scan+rvv10 (spin) | 600 | Li1Fe2Br8 | 31.165 | 24 | −147.37159 | 0.042 | 0.0079 |
| VASP | r2scan+rvv10 | 500 | Li1Fe2Br8 | 31.165 | 12 | −142.62075 |  | 1.7723 |
| VASP | r2scan+rvv10 (spin) | 500 | Li1Fe2Br8 | 31.165 | 12 | −147.22678 |  | 0.0152 |
| VASP | r2scan+rvv10 (spin) | 500 | Li1Fe2Br8 | 31.165 | 12 | −146.98811 |  | 0.4418 |
| VASP | r2scan+rvv10 (spin) | 500 | Li2Fe4Br16 | 31.165 | 6 | −293.95592 |  | 0.4262 |
| VASP | r2scan+rvv10 (spin) | 500 | Li2Fe4Br16 | 31.165 | 6 | −294.51539 |  | 0.0318 |
| VASP | r2scan+rvv10 (spin) | 500 | Li2Fe4Br16 | 31.165 | 9 | −293.98952 |  | 0.4427 |
| VASP | r2scan+rvv10 (spin) | 500 | Li1Fe2Br8 | 31.165 | 13 | −147.22705 |  | 0.0146 |
| VASP | r2scan+rvv10 (spin) | 500 | Li2Fe4Br16 | 31.165 | 8 | −293.93782 |  | 0.4035 |
| VASP | r2scan+rvv10 (spin) | 600 | Li2Fe4Br16 | 31.165 | 14 | −294.79681 | −0.033 | 0.0345 |
| VASP | r2scan+rvv10 (spin) | 500 | Li1Fe2Br8 | 37.347 | 14 | −146.96302 |  | 0.1671 |
| VASP | r2scan+rvv10 (spin) | 500 | Li1Fe2Br8 | 37.347 | 14 | −146.71519 |  | 0.3416 |
| VASP | r2scan+rvv10 (spin) | 500 | Li2Fe4Br16 | 37.347 | 8 | −293.44815 |  | 0.3128 |
| VASP | r2scan+rvv10 (spin) | 500 | Li2Fe1Br4 | 23.557 | 11 | −84.35804 |  | 0.0549 |
| VASP | r2scan+rvv10 (spin) | 600 | Li2Fe1Br4 | 22.516 | 16 | −84.68341 | −0.003 | 0.0020 |
| VASP | r2scan+rvv10 (spin) | 600 | Li2Fe1Br4 | 22.516 | 33 | −84.68447 | 0.054 | 0.0039 |
| VASP | r2scan+rvv10 | 500 | Li2Fe1Br4 | 22.516 | 16 | −82.93551 |  | 1.0198 |
| VASP | r2scan+rvv10 (spin) | 500 | Li2Fe1Br4 | 22.516 | 16 | −84.61554 |  | 0.0025 |
| VASP | r2scan+rvv10 (spin) | 500 | Li4Fe2Br8 | 22.516 | 8 | −169.24656 |  | 0.0155 |
| VASP | r2scan+rvv10 (spin) | 500 | Li4Fe2Br8 | 22.516 | 18 | −169.24203 |  | 0.0029 |
| VASP | r2scan+rvv10 (spin) | 500 | Li2Fe1Br4 | 22.516 | 21 | −84.61715 |  | 0.0020 |
| VASP | r2scan+rvv10 (spin) | 600 | Li4Fe2Br8 | 22.516 | 17 | −169.38152 | 0.018 | 0.0168 |
| VASP | r2scan+rvv10 (spin) | 500 | Li6Br8Fe1 | 21.883 | 3 | −166.63278 |  | 0.0379 |
| VASP | r2scan+rvv10 (spin) | 600 | Li6Br8Fe1 | 21.317 | 4 | −166.74157 | −0.033 | 0.0035 |
| VASP | r2scan+rvv10 | 500 | Li6Br8Fe1 | 21.317 | 8 | −165.40619 |  | 0.6448 |
| VASP | r2scan+rvv10 (spin) | 500 | Li6Br8Fe1 | 21.317 | 8 | −166.65209 |  | 0.0021 |
| VASP | r2scan+rvv10 (spin) | 500 | Li12Br16Fe2 | 21.317 | 10 | −334.16940 |  | 0.0610 |
| VASP | r2scan+rvv10 (spin) | 500 | Li6Br8Fe1 | 21.313 | 6 | −166.64000 |  | 0.0612 |
| VASP | r2scan+rvv10 (spin) | 500 | Li6Br8Fe1 | 21.317 | 4 | −166.65254 |  | 0.0025 |
| VASP | r2scan+rvv10 (spin) | 500 | Li6Br8Fe1 | 21.313 | 6 | −167.07764 |  | 0.0339 |
| VASP | r2scan+rvv10 (spin) | 500 | Li6Br8Fe1 | 21.313 | 6 | −167.03382 |  | 0.0641 |
| VASP | r2scan+rvv10 (spin) | 500 | Li6Br8Fe1 | 21.313 | 6 | −167.04381 |  | 0.0210 |
| VASP | r2scan+rvv10 (spin) | 600 | Li12Br16Fe2 | 21.317 | 9 | −333.70894 | 0.069 | 0.0384 |
| VASP | r2scan+rvv10 (spin) | 600 | Li12Br16Fe2 | 21.317 | 16 | −333.70904 | 0.050 | 0.0375 |
| VASP | r2scan+rvv10 (spin) | 500 | Li12Br16Fe2 | 21.313 | 8 | −334.13246 |  | 0.0937 |
| VASP | r2scan+rvv10 (spin) | 500 | Li12Br16Fe2 | 21.317 | 6 | −333.53934 |  | 0.0385 |
| VASP | r2scan+rvv10 (spin) | 500 | Li12Br16Fe2 | 21.313 | 8 | −334.11579 |  | 0.1088 |
| VASP | r2scan+rvv10 (spin) | 600 | Li12Br16Fe2 | 21.313 | 12 | −334.29933 | 0.108 | 0.0943 |
| VASP | r2scan+rvv10 (spin) | 500 | Li6Br8Fe1 | 21.313 | 8 | −167.06188 |  | 0.0953 |
| VASP | r2scan+rvv10 (spin) | 500 | Li12Br16Fe2 | 21.313 | 9 | −334.15328 |  | 0.0563 |
| VASP | r2scan+rvv10 (spin) | 500 | Li6Br8Fe1 | 21.313 | 11 | −167.06971 |  | 0.1007 |
| VASP | r2scan+rvv10 (spin) | 600 | Li6Br8Fe1 | 21.448 | 5 | −167.09609 | −0.007 | 0.0045 |
| VASP | r2scan+rvv10 (spin) | 600 | Li6Br8Fe1 | 21.448 | 17 | −167.16832 | −0.084 | 0.0122 |
| VASP | r2scan+rvv10 (spin) | 500 | Fe1Br2 | 27.713 | 12 | −43.23833 |  | 0.0829 |
| VASP | r2scan+rvv10 (spin) | 600 | Fe1Br2 | 24.660 | 24 | −43.35146 | 0.010 | 0.0027 |
| VASP | r2scan+rvv10 (spin) | 600 | Fe1Br2 | 24.644 | 24 | −43.35137 | 0.007 | 0.0002 |
| VASP | r2scan+rvv10 | 500 | Fe1Br2 | 24.644 | 31 | −41.86006 |  | 1.3219 |
| VASP | r2scan+rvv10 (spin) | 500 | Fe1Br2 | 24.644 | 31 | −43.30687 |  | 0.0009 |
| VASP | r2scan+rvv10 (spin) | 500 | Fe2Br4 | 24.644 | 43 | −86.82550 |  | 0.0686 |
| VASP | r2scan+rvv10 (spin) | 500 | Fe1Br2 | 24.644 | 38 | −43.30623 |  | 0.0004 |
| VASP | r2scan+rvv10 (spin) | 500 | Fe2Br4 | 24.644 | 19 | −86.61915 |  | 0.0041 |
| VASP | r2scan+rvv10 (spin) | 500 | Fe2Br4 | 24.644 | 39 | −86.46295 |  | 0.0672 |
| VASP | r2scan+rvv10 (spin) | 500 | Fe1Br2 | 24.640 | 47 | −43.28783 |  | 0.0412 |
| VASP | r2scan+rvv10 (spin) | 500 | Fe1Br2 | 24.644 | 24 | −43.29173 |  | 0.0047 |
| VASP | r2scan+rvv10 (spin) | 500 | Fe1Br2 | 24.640 | 47 | −43.28959 |  | 0.0386 |
| VASP | r2scan+rvv10 (spin) | 500 | Fe2Br4 | 24.640 | 38 | −86.84457 |  | 0.0885 |
| VASP | r2scan+rvv10 (spin) | 500 | Fe2Br4 | 24.640 | 38 | −86.83391 |  | 0.0459 |
| VASP | r2scan+rvv10 (spin) | 600 | Fe2Br4 | 25.047 | 13 | −86.94255 | −0.026 | 0.0122 |
| VASP | r2scan+rvv10 (spin) | 600 | Fe2Br4 | 25.031 | 23 | −86.96800 | 0.007 | 0.0076 |
| VASP | r2scan+rvv10 (spin) | 600 | Fe2Br4 | 25.047 | 40 | −86.57671 | −0.437 | 0.1215 |
| VASP | r2scan+rvv10 (spin) | 600 | Fe2Br4 | 25.047 | 85 | −86.57704 | −0.469 | 0.1226 |
| VASP | r2scan+rvv10 (spin) | 600 | Fe2Br4 | 25.064 | 85 | −86.94368 | 0.022 | 0.0044 |
| VASP | r2scan+rvv10 (spin) | 600 | Fe2Br4 | 25.031 | 68 | −86.96892 | 0.100 | 0.0096 |
| VASP | r2scan+rvv10 (spin) | 500 | Fe1Br2 | 27.713 | 28 | −43.25767 |  | 0.0823 |
| VASP | r2scan+rvv10 (spin) | 500 | Fe2Br4 | 27.713 | 34 | −86.74735 |  | 0.0637 |
| VASP | r2scan+rvv10 (spin) | 500 | Fe1Br2 | 27.713 | 29 | −43.26091 |  | 0.0846 |
| VASP | r2scan+rvv10 (spin) | 500 | Fe1Br2 | 25.031 | 56 | −43.28405 |  | 0.0584 |
| VASP | r2scan+rvv10 (spin) | 500 | Fe2Br4 | 25.031 | 28 | −86.45740 |  | 0.0568 |
| VASP | r2scan+rvv10 (spin) | 500 | Fe1Br2 | 25.031 | 56 | −43.41382 |  | 0.0933 |
| VASP | r2scan+rvv10 (spin) | 500 | Fe2Br4 | 25.031 | 28 | −86.45847 |  | 0.1090 |
| VASP | r2scan+rvv10 (spin) | 500 | Fe2Br4 | 25.031 | 28 | −86.85340 |  | 0.0120 |
| VASP | r2scan+rvv10 (spin) | 500 | Fe1Br2 | 25.031 | 56 | −43.41397 |  | 0.0932 |
